# A search for the first reaction for S1: SrVPo3

Its self-consistent runs, the preliminary ones and those for corrections included. Energies and band edges depend on the cutoff and k-points, and different programs and functionals share no zero
| Program | Functional | Cutoff (eV) | Cell | Å³/atom | k-points | Energy (eV) | Pressure (GPa) | Largest force (eV/Å) |
| --- | --- | --- | --- | --- | --- | --- | --- | --- |
| VASP | r2scan+rvv10 (spin) | 500 | V4O6 | 10.055 | 17 | −124.83839 |  | 0.1043 |
| VASP | r2scan+rvv10 (spin) | 600 | V4O6 | 9.929 | 23 | −124.89389 | 0.062 | 0.0099 |
| VASP | r2scan+rvv10 | 500 | V4O6 | 9.929 | 40 | −122.35836 |  | 0.6744 |
| VASP | r2scan+rvv10 (spin) | 500 | V4O6 | 9.929 | 40 | −124.84104 |  | 0.0138 |
| VASP | r2scan+rvv10 (spin) | 500 | V4O6 | 9.929 | 40 | −124.65117 |  | 0.3168 |
| VASP | r2scan+rvv10 (spin) | 500 | V4O6 | 9.929 | 40 | −124.71621 |  | 0.3288 |
| VASP | r2scan+rvv10 (spin) | 500 | V4O6 | 9.929 | 40 | −124.72509 |  | 0.3484 |
| VASP | r2scan+rvv10 (spin) | 500 | V8O12 | 9.929 | 26 | −249.75423 |  | 0.2967 |
| VASP | r2scan+rvv10 (spin) | 500 | V4O6 | 9.929 | 44 | −124.84139 |  | 0.0163 |
| VASP | r2scan+rvv10 (spin) | 500 | V8O12 | 9.929 | 26 | −249.70000 |  | 0.3802 |
| VASP | r2scan+rvv10 (spin) | 500 | V8O12 | 9.929 | 26 | −249.47621 |  | 0.4850 |
| VASP | r2scan+rvv10 (spin) | 600 | V8O12 | 9.792 | 14 | −249.95287 | 0.009 | 0.0131 |
| VASP | r2scan+rvv10 (spin) | 600 | V8O12 | 9.826 | 14 | −249.88004 | 0.149 | 0.0253 |
| VASP | r2scan+rvv10 (spin) | 600 | V8O12 | 9.792 | 73 | −249.95340 | −0.010 | 0.0190 |
| VASP | r2scan+rvv10 (spin) | 600 | V8O12 | 9.826 | 73 | −249.87248 | 0.072 | 0.0407 |
